# Searches of neighbouring compositions: Ca2Hf3Se8S24

DFT here is VASP in r²SCAN+rVV10. “The potential” is a learned interatomic potential.

CaHfSe4S11, as DFT relaxed it:
P1; a 4.930, b 7.601, c 23.028, α 82.3, β 85.0, γ 89.0
Ca 0.538 0.133 0.534
Ca 0.429 0.514 0.392
Hf 0.065 0.005 0.400
Hf 0.860 0.646 0.531
Se 0.873 0.025 0.201
Se 0.636 0.716 0.784
Se 0.687 0.042 0.299
Se 0.941 0.783 0.640
Se 0.127 0.650 0.223
Se 0.234 0.309 0.782
Se 0.358 0.401 0.269
Se 0.216 0.285 0.636
S 0.462 0.975 0.095
S 0.970 0.536 0.903
S 0.678 0.073 0.016
S 0.766 0.611 0.978
S 0.539 0.151 0.151
S 0.971 0.755 0.840
S 0.346 0.847 0.323
S 0.075 0.129 0.723
S 0.056 0.969 0.509
S 0.543 0.799 0.602
S 0.562 0.132 0.415
S 0.135 0.488 0.090
S 0.259 0.061 0.914
S 0.059 0.696 0.026
S 0.402 0.225 0.969
S 0.883 0.526 0.163
S 0.493 0.125 0.836
S 0.026 0.318 0.341
S 0.825 0.571 0.716
S 0.383 0.516 0.516
S 0.820 0.354 0.598
S 0.897 0.688 0.419
Ca has 6 S at 2.73–2.98 Å; Hf has 6 S at 2.50–2.75 Å; Se has 1 or 2 S at 2.18–2.26 Å; S–S contacts of 2.04–2.07 Å.
Here and below, such counts are of S alone, and leave out any Se neighbours.

The relaxation of CaHfSe4S11 on the coarser k-mesh, printed by the script:
step   energy/eV  volume/Å³  force/(eV/Å)  pressure/GPa  cycles
   1  -421.29135    842.244        0.2345         0.413      11
   2  -421.29436    859.174        0.2191         -0.09      10
   3  -421.34508    851.786        0.0665         0.008      11
   4  -421.34642    848.905        0.0589         0.115      13
   5   -421.3498    849.297        0.0144         0.078      13
   6  -421.30481    849.297        0.1321         0.091      12
   7  -421.28592    866.372        0.1441        -0.399      10
   8  -421.31371    851.836        0.0279         0.055      12

VASP's OSZICAR for CaHfSe4S11, on the final 5×3×1 k-mesh:
       N       E                     dE             d eps       ncg     rms          rms(c)
DAV:   1    -0.421384653868E+03   -0.42138E+03   -0.78478E+00  2992   0.903E+00    0.413E+01
DAV:   2    -0.421323241885E+03    0.61412E-01   -0.73784E-01  3520   0.393E+00    0.362E+01
DAV:   3    -0.421563431336E+03   -0.24019E+00   -0.99327E-01  3480   0.456E+00    0.556E+01
DAV:   4    -0.421304190208E+03    0.25924E+00   -0.54740E-01  3432   0.371E+00    0.512E+00
DAV:   5    -0.421313248345E+03   -0.90581E-02   -0.99483E-02  3496   0.805E-01    0.538E+00
DAV:   6    -0.421313777885E+03   -0.52954E-03   -0.79989E-03  3760   0.313E-01    0.320E+00
DAV:   7    -0.421313776329E+03    0.15567E-05   -0.76533E-04  3688   0.894E-02    0.121E+00
DAV:   8    -0.421313710611E+03    0.65718E-04   -0.13938E-04  3664   0.505E-02    0.552E-01
DAV:   9    -0.421313706515E+03    0.40953E-05   -0.42512E-05  2840   0.267E-02
   1 F= -.42131371E+03 E0= -.42131371E+03  d E =-.163338E-12

CaHf2Se5S15, as DFT relaxed it:
P1; a 10.104, b 11.603, c 12.167, α 62.5, β 86.0, γ 66.5
Ca 0.147 0.693 0.678
Ca 0.653 0.675 0.696
Hf 0.568 0.331 0.919
Hf 0.208 0.539 0.028
Hf 0.068 0.331 0.911
Hf 0.719 0.529 0.046
Se 0.157 0.843 0.326
Se 0.431 0.899 0.764
Se 0.111 0.016 0.506
Se 0.454 0.491 0.560
Se 0.280 0.296 0.244
Se 0.598 0.800 0.344
Se 0.935 0.898 0.766
Se 0.614 0.991 0.500
Se 0.951 0.563 0.511
Se 0.698 0.324 0.267
S 0.702 0.957 0.005
S 0.120 0.239 0.756
S 0.896 0.350 0.252
S 0.063 0.096 0.902
S 0.304 0.072 0.068
S 0.761 0.629 0.187
S 0.457 0.083 0.602
S 0.130 0.161 0.143
S 0.044 0.674 0.136
S 0.453 0.567 0.699
S 0.470 0.911 0.443
S 0.468 0.539 0.971
S 0.171 0.784 0.845
S 0.789 0.391 0.921
S 0.225 0.611 0.477
S 0.254 0.938 0.025
S 0.705 0.243 0.767
S 0.329 0.399 0.342
S 0.570 0.143 0.844
S 0.760 0.057 0.085
S 0.257 0.608 0.195
S 0.942 0.096 0.605
S 0.572 0.159 0.142
S 0.565 0.630 0.184
S 0.952 0.581 0.688
S 0.991 0.946 0.414
S 0.969 0.547 0.957
S 0.661 0.779 0.860
S 0.278 0.407 0.897
S 0.730 0.576 0.494
Ca has 6 S at 2.74–3.12 Å; Hf has 6 to 8 S at 2.50–2.83 Å; Se has 1 or 2 S at 2.12–2.30 Å; S–S contacts of 1.98–2.11 Å.

The relaxation of CaHf2Se5S15 on the coarser k-mesh, printed by the script:
step   energy/eV  volume/Å³  force/(eV/Å)  pressure/GPa  cycles
   1  -616.28134   1132.944        0.2098         0.521      12
   2  -616.29373    1155.75        0.2079          0.15      11
   3  -616.33977   1151.371        0.0881         0.076      12
   4   -616.3367   1148.374        0.1048         0.041      12
   5  -616.34694   1148.945         0.012         0.067      13

VASP's OSZICAR for CaHf2Se5S15, on the final 3×3×2 k-mesh:
       N       E                     dE             d eps       ncg     rms          rms(c)
DAV:   1    -0.616354260198E+03   -0.61635E+03   -0.30151E-05  4008   0.194E-02    0.728E-03
DAV:   2    -0.616354260609E+03   -0.41123E-06   -0.59495E-06  3248   0.179E-02    0.697E-03
DAV:   3    -0.616354260836E+03   -0.22751E-06   -0.33410E-06  3008   0.991E-03    0.703E-03
DAV:   4    -0.616354261003E+03   -0.16658E-06   -0.21251E-06  2864   0.108E-02    0.641E-03
DAV:   5    -0.616354260882E+03    0.12043E-06   -0.15090E-06  2800   0.681E-03
   1 F= -.61635426E+03 E0= -.61635426E+03  d E =-.266745E-16

The lowest states of the two searches for CaHf2Se5S15, in the potential:
group  atoms  Å³/atom  meV/atom
P1        46    24.63       0.0
P1        46    24.90       0.4
P1        23    24.65       0.7
P1        23    24.52       1.4
P1        23    24.54       1.9
P1        23    24.77       2.4
P1        46    25.12       6.4
P1        46    25.50       8.7
P1        46    25.31      13.5
P1        46    24.65      15.4
P1        46    26.11      16.7
P1        46    25.56      17.7

The lowest of them:
P1; a 10.079, b 11.550, c 12.083, α 62.5, β 86.1, γ 66.6
Ca 0.146 0.692 0.681
Ca 0.653 0.674 0.696
Hf 0.569 0.331 0.918
Hf 0.209 0.538 0.030
Hf 0.070 0.328 0.912
Hf 0.720 0.528 0.047
Se 0.158 0.844 0.327
Se 0.432 0.896 0.763
Se 0.114 0.012 0.509
Se 0.453 0.498 0.553
Se 0.280 0.295 0.247
Se 0.600 0.805 0.340
Se 0.935 0.898 0.766
Se 0.614 0.989 0.500
Se 0.950 0.564 0.508
Se 0.694 0.326 0.268
S 0.700 0.958 0.003
S 0.127 0.236 0.755
S 0.896 0.346 0.253
S 0.063 0.097 0.901
S 0.304 0.072 0.067
S 0.764 0.627 0.187
S 0.454 0.082 0.601
S 0.129 0.158 0.145
S 0.045 0.675 0.137
S 0.452 0.569 0.697
S 0.469 0.911 0.444
S 0.469 0.541 0.969
S 0.170 0.787 0.845
S 0.790 0.390 0.921
S 0.222 0.614 0.476
S 0.254 0.937 0.025
S 0.707 0.243 0.766
S 0.322 0.399 0.349
S 0.568 0.145 0.841
S 0.761 0.057 0.084
S 0.259 0.606 0.199
S 0.942 0.096 0.606
S 0.573 0.158 0.142
S 0.566 0.629 0.185
S 0.951 0.579 0.686
S 0.989 0.947 0.416
S 0.970 0.546 0.958
S 0.662 0.781 0.858
S 0.279 0.406 0.898
S 0.727 0.580 0.491
Ca has 6 S at 2.74–3.12 Å; Hf has 6 to 8 S at 2.50–2.79 Å; Se has 1 or 2 S at 2.12–2.27 Å; S–S contacts of 1.99–2.10 Å.

The lowest states of the two searches for CaHfSe3S9, in the potential:
group  atoms  Å³/atom  meV/atom
P1        28    25.58       0.0
Pc        28    24.59       1.6
P1        56    25.29       2.7
P1        14    25.84       3.4
P1        28    24.71       3.7
P1        56    25.55       4.6
P1        28    24.88       4.7
P1        28    26.02       5.2
P-1       28    24.64       6.0
P1        28    24.69       7.3
P1        14    23.81      12.8
P1        28    25.37      13.9

The lowest of them:
P1; a 6.413, b 7.142, c 16.267, α 79.8, β 86.9, γ 77.7
Ca 0.617 0.479 0.867
Ca 0.167 0.975 0.059
Hf 0.112 0.501 0.969
Hf 0.674 0.553 0.117
Se 0.113 0.342 0.135
Se 0.862 0.782 0.869
Se 0.268 0.169 0.431
Se 0.736 0.357 0.491
Se 0.858 0.789 0.188
Se 0.866 0.181 0.760
S 0.619 0.293 0.232
S 0.531 0.598 0.648
S 0.834 0.304 0.012
S 0.850 0.806 0.006
S 0.434 0.053 0.674
S 0.757 0.832 0.406
S 0.236 0.862 0.465
S 0.074 0.315 0.525
S 0.384 0.780 0.730
S 0.075 0.825 0.366
S 0.403 0.660 0.995
S 0.840 0.494 0.690
S 0.326 0.473 0.208
S 0.507 0.862 0.177
S 0.221 0.379 0.835
S 0.717 0.575 0.376
S 0.392 0.193 0.935
S 0.756 0.039 0.664
Ca has 5 or 6 S at 2.75–3.14 Å; Hf has 5 or 6 S at 2.47–2.72 Å; Se has 1 or 2 S at 2.19–2.30 Å; S–S contacts of 2.04–2.10 Å.

The lowest states of the two searches for CaHf2Se4S13, in the potential:
group  atoms  Å³/atom  meV/atom
P1        40    25.37       0.0
P1        40    25.10       1.4
P1        40    25.22       2.3
P1        40    24.98       2.7
P1        40    24.23       3.0
P1        40    24.55       3.1
P1        40    24.40       8.6
P1        40    24.07       9.1
P1        40    23.82      10.8
P1        40    24.31      11.0
P1        40    24.03      14.4
P1        40    24.40      14.7

The lowest of them:
P1; a 6.894, b 12.082, c 12.380, α 86.8, β 89.5, γ 80.3
Ca 0.078 0.074 0.953
Ca 0.566 0.116 0.474
Hf 0.121 0.975 0.650
Hf 0.095 0.995 0.278
Hf 0.529 0.014 0.150
Hf 0.621 0.970 0.768
Se 0.736 0.635 0.934
Se 0.110 0.417 0.445
Se 0.658 0.349 0.411
Se 0.977 0.411 0.768
Se 0.038 0.583 0.334
Se 0.667 0.508 0.811
Se 0.049 0.328 0.944
Se 0.339 0.315 0.337
S 0.721 0.156 0.828
S 0.203 0.140 0.151
S 0.842 0.869 0.220
S 0.462 0.891 0.583
S 0.182 0.830 0.036
S 0.967 0.879 0.830
S 0.217 0.172 0.594
S 0.753 0.141 0.242
S 0.560 0.426 0.560
S 0.424 0.555 0.129
S 0.597 0.596 0.535
S 0.722 0.529 0.084
S 0.786 0.120 0.669
S 0.432 0.968 0.350
S 0.961 0.756 0.108
S 0.404 0.822 0.737
S 0.331 0.845 0.180
S 0.900 0.825 0.680
S 0.285 0.113 0.753
S 0.722 0.158 0.075
S 0.283 0.538 0.989
S 0.179 0.701 0.422
S 0.345 0.368 0.957
S 0.478 0.655 0.390
S 0.958 0.001 0.462
S 0.486 0.959 0.959
Ca has 6 or 7 S at 2.70–3.16 Å; Hf has 6 to 8 S at 2.46–2.83 Å; Se has 1 to 6 S at 2.17–4.13 Å, counting non-bonded contacts; S–S contacts of 2.02–2.11 Å.

The lowest states of the two searches for CaHfSe4S11, in the potential:
group  atoms  Å³/atom  meV/atom
P1        34    24.77       0.0
P1        34    23.11      10.2
P1        34    23.40      10.6
P1        34    22.97      10.6
P1        34    23.13      11.5
P1        34    23.51      13.1
P1        34    25.49      25.3
P1        34    24.87      28.2
P1        34    25.12      29.5
P1        34    25.62      30.0
P1        34    25.02      31.0
P1        34    24.94      32.3

The lowest of them:
P1; a 4.921, b 7.609, c 22.786, α 82.1, β 85.3, γ 88.9
Ca 0.538 0.135 0.534
Ca 0.431 0.518 0.391
Hf 0.064 0.009 0.398
Hf 0.865 0.648 0.530
Se 0.882 0.027 0.201
Se 0.641 0.719 0.784
Se 0.693 0.046 0.299
Se 0.947 0.780 0.641
Se 0.126 0.650 0.222
Se 0.239 0.307 0.784
Se 0.358 0.403 0.268
Se 0.218 0.287 0.637
S 0.462 0.970 0.096
S 0.958 0.528 0.904
S 0.676 0.067 0.017
S 0.756 0.612 0.978
S 0.544 0.152 0.151
S 0.978 0.750 0.840
S 0.350 0.855 0.320
S 0.073 0.131 0.724
S 0.058 0.971 0.509
S 0.548 0.799 0.603
S 0.561 0.138 0.414
S 0.126 0.480 0.090
S 0.247 0.058 0.916
S 0.059 0.692 0.026
S 0.397 0.223 0.971
S 0.873 0.524 0.163
S 0.489 0.116 0.838
S 0.024 0.325 0.340
S 0.830 0.569 0.716
S 0.385 0.517 0.516
S 0.823 0.355 0.598
S 0.898 0.692 0.418
Ca has 6 S at 2.73–2.97 Å; Hf has 6 S at 2.50–2.74 Å; Se has 1 or 2 S at 2.19–2.26 Å; S–S contacts of 2.05–2.07 Å.

The lowest states of the two searches for CaHf2Se6S17, in the potential:
group  atoms  Å³/atom  meV/atom
P1        26    26.23       0.0
P1        52    26.26       2.6
P1        52    26.08       3.0
P1        52    26.52       3.3
P1        52    26.04       4.4
P1        52    26.39       5.0
P1        26    24.98      10.5
P1        26    23.09      11.0
P1        26    25.66      13.0
P1        26    23.30      13.1
P1        52    24.77      14.7
P1        26    23.03      16.5

The lowest of them:
P1; a 7.206, b 7.485, c 12.888, α 98.7, β 94.4, γ 94.7
Ca 0.939 0.724 0.124
Hf 0.411 0.522 0.053
Hf 0.504 0.935 0.995
Se 0.072 0.878 0.367
Se 0.500 0.077 0.501
Se 0.605 0.745 0.330
Se 0.597 0.222 0.764
Se 0.477 0.748 0.661
Se 0.315 0.474 0.440
S 0.879 0.059 0.013
S 0.127 0.560 0.781
S 0.119 0.411 0.145
S 0.191 0.699 0.938
S 0.966 0.150 0.375
S 0.627 0.938 0.796
S 0.647 0.508 0.207
S 0.848 0.728 0.441
S 0.390 0.216 0.956
S 0.739 0.194 0.618
S 0.742 0.049 0.147
S 0.337 0.838 0.144
S 0.103 0.309 0.507
S 0.179 0.757 0.691
S 0.947 0.330 0.006
S 0.658 0.651 0.953
S 0.500 0.256 0.384
Ca has 8 S at 2.81–3.11 Å; Hf has 6 or 7 S at 2.43–2.78 Å; Se has 2 S at 2.17–2.26 Å; S–S contacts of 2.04–2.13 Å.

The lowest states of the two searches for CaHfSe2S7, in the potential:
group  atoms  Å³/atom  meV/atom
P1        11    24.00       0.0
P1        22    24.19       2.2
P1        11    23.94       2.3
P1        22    23.93       3.5
P1        22    24.21       4.1
Cc        22    22.66       4.3
P1        11    25.05       5.0
P1        11    22.89       6.9
P1        22    23.23       9.3
P1        11    22.81      11.5
P1        22    23.14      12.3
P1        22    23.42      12.4

The lowest of them:
P1; a 5.032, b 5.070, c 10.482, α 96.9, β 95.2, γ 92.8
Ca 0.082 0.016 0.414
Hf 0.655 0.569 0.586
Se 0.402 0.028 0.148
Se 0.364 0.178 0.830
S 0.752 0.310 0.222
S 0.487 0.603 0.817
S 0.887 0.656 0.806
S 0.616 0.631 0.332
S 0.613 0.071 0.557
S 0.173 0.254 0.012
S 0.135 0.544 0.522
Ca has 6 S at 2.77–3.06 Å; Hf has 7 S at 2.47–2.71 Å; Se has 2 S at 2.21–2.24 Å; S–S contacts of 2.03–2.06 Å.
